# Excerpts of the magnetic runs: Ce2Zn3Te4F6 (part 3 of 3)

These runs are our DFT code's, and start from VASP's structure. Unless another functional is named they are based on r²SCAN, with a Hubbard U where the polymorph has one.

The nominal charges in Ce2Zn3Te4F6 are Ce +4, Zn +2, Te -2 and F -1.




Classical Monte Carlo on the fitted couplings, without anisotropy, polymorph S7. Those that aren't determined keep the damped fit's own values. The order parameter m is the root of the spins' share in their strongest wavevector, and the other columns are the largest cell's. χ is from the net moment's mean square with nothing subtracted, so in a cell with a net moment it grows with the cell
T (K)    m, 384 spins  m, 1024 spins  m, 3456 spins  C (k_B a spin)  χ (μB/T a spin)  net moment / saturation  wavevector
0.00956  0.390         0.372          0.311          1.05            0.146            0.001                    0.5 0.167 0
0.0127   0.390         0.347          0.297          0.99            0.16             0.002                    0.5 0.167 0
0.0168   0.398         0.356          0.261          1.16            0.152            0.002                    0.5 0.333 0
0.0223   0.374         0.335          0.241          0.88            0.144            0.002                    0.417 0.5 0
0.0297   0.373         0.333          0.230          0.99            0.158            0.002                    0.5 0.167 0
0.0394   0.363         0.321          0.219          1.01            0.14             0.003                    0.333 0.333 0

Peaks in that Monte Carlo, polymorph S7
spins  peak of m's variance (K)  maximum of smoothed C (K)  its height (k_B a spin)
384    0.01                      0.187                      1.00
1024   0.01                      0.162                      1.19
3456   0.02                      0.0454                     1.13
peak of m's variance for 8 sets of couplings drawn from the fit's errors, each cooled through half as many temperatures, 384 spins (K): 0.01, 0.01, 0.03, 0.02, 0.04, 0.04, 0.03, 0.02
their standard deviation (K): 0.01
m at the lowest temperature (0.00956 K), from the smallest cell to the largest: 0.390, 0.372, 0.311
the largest cell's strongest wavevector at the 11 temperatures below the peak: 0.5 0.333 0 at 4; 0.5 0.167 0 at 3; 0.417 0.333 0 at 2; 0.417 0 0 at 1; others at 1
its highest m there: 0.370, too low to establish an order with one wavevector

The lowest order after its own relaxation in r²SCAN+U+D4, polymorph S7
state         atoms  volume (Å³ an atom)  space group  E (eV)         gap (eV)  moments (μB)
lowest order  60     21.937               P2_1         -224057.85126  1.651     Ce +0.95,+0.94,-0.94,-0.93,+0.94,+0.95,-0.93,-0.94



Our DFT code, the lowest of the runs with spin–orbit coupling, polymorph S7. Fully relativistic potentials give this energy a zero of its own.
  R²SCAN+U gives a shell that isn't half full too little orbital moment, in an f shell by several times, so its orbital and total
  moments here are unreliable
Magnetization: |M| = 3.9618 μB,  M = (-0.0002, -3.9618, +0.0007) μB
E sigma→0 (E₀):  -223725.324578 eV
Magnetization: |M| = 3.9618 μB,  M = (-0.0001, -3.9618, +0.0007) μB
--- Hubbard shell moments (per corrected site; Tr N in electrons; μ in μ_B) ---
  shell 0 (Ce): Tr N=1.1334  μ_S=(-0.0001, +0.9907, -0.0002)  μ_L=(+0.0046, -0.1897, +0.0124)  μ=(+0.0046, +0.8010, +0.0123)
  shell 1 (Ce): Tr N=1.1318  μ_S=(-0.0000, -0.9911, +0.0000)  μ_L=(-0.0003, +0.1911, -0.0055)  μ=(-0.0003, -0.8000, -0.0055)
  shell 2 (Ce): Tr N=1.1312  μ_S=(-0.0001, -0.9905, +0.0003)  μ_L=(+0.0027, +0.1879, -0.0100)  μ=(+0.0027, -0.8026, -0.0098)
  shell 3 (Ce): Tr N=1.1313  μ_S=(+0.0001, -0.9904, +0.0002)  μ_L=(-0.0046, +0.1897, -0.0080)  μ=(-0.0046, -0.8008, -0.0078)
  shell 4 (Ce): Tr N=1.1318  μ_S=(-0.0000, +0.9909, -0.0001)  μ_L=(-0.0006, -0.1909, +0.0054)  μ=(-0.0007, +0.8000, +0.0053)
  (the other shells' lines are left out)

Our DFT code, high-frequency dielectric tensor by linear response in HSE06, polymorph S7, and the hybrid's share of exact exchange
  5.523    0.016    0.008
  0.016    4.110   -0.821
  0.008   -0.821    5.487
3 / trace = 3 / 15.120 = 0.198
Our DFT code warned that the k-mesh looks too coarse for this response.

On the structure relaxed in r2SCAN+EpsX+D4, polymorph S7 (60 atoms, P2_1, 21.711 Å³ an atom). The gaps are between the points of a coarse k-mesh, and so are upper limits
method and order                E (eV)         gap (eV)  net moment (μB)  moments (μB)
r2SCAN+EpsX+D4, lowest order    -224037.6584   2.746     0.0              Ce +0.95,+0.94,-0.94,-0.94,+0.94,+0.95,-0.94,-0.94
r2SCAN+EpsX+D4, parallel spins  -224037.65205  2.745     8.0              Ce +0.95,+0.94,+0.94,+0.94,+0.94,+0.95,+0.94,+0.94
HSE06+D4, lowest order          -223694.5296   2.175     0.0              Ce +0.94,+0.93,-0.94,-0.93,+0.93,+0.94,-0.93,-0.94

The lowest order's own cell after that relaxation, and its moments over 0.3 μB, polymorph S7
a =   7.2848   0.0641   0.0358  (Å; length 7.285)
b =  -0.1087  13.1107   0.0037  (Å; length 13.111)
c =  -0.0272  -5.8353  13.6364  (Å; length 14.833)
element  fractional position   moment (μB)
Ce       0.6345 0.4539 0.1075  +0.95
Ce       0.1315 0.4746 0.2399  +0.94
Ce       0.1333 0.5065 0.4986  -0.94
Ce       0.6318 0.5145 0.8794  -0.94
Ce       0.6322 0.5189 0.6310  +0.94
Ce       0.1348 0.5398 0.7635  +0.95
Ce       0.1317 0.4792 0.9916  -0.94
Ce       0.6329 0.4871 0.3724  -0.94

Starting structure, polymorph S8, from a relaxation in r²SCAN+rVV10 that didn't meet its tolerances
atoms  volume (Å³ an atom)
60     21.608

Our DFT code, linear response in r²SCAN+U, polymorph S8, in a first state, with U in = Ce 4.0 eV, cell repeated 1×1×1
Crystal: 60 atoms, lattice volume = 1296.466 Å³
Ce (atom 52 and its equivalents): n₀ = 1.1306, χ₀ = -0.0269 eV⁻¹, χ = -0.0246 eV⁻¹, U = 3.586 eV
Ce (atom 53 and its equivalents): n₀ = 1.1295, χ₀ = -0.0279 eV⁻¹, χ = -0.0254 eV⁻¹, U = 3.566 eV
Ce (atom 54 and its equivalents): n₀ = 1.1254, χ₀ = -0.0267 eV⁻¹, χ = -0.0244 eV⁻¹, U = 3.501 eV
Ce (atom 55 and its equivalents): n₀ = 1.1301, χ₀ = -0.0276 eV⁻¹, χ = -0.0251 eV⁻¹, U = 3.602 eV
Ce (atom 56 and its equivalents): n₀ = 1.1313, χ₀ = -0.0281 eV⁻¹, χ = -0.0255 eV⁻¹, U = 3.588 eV
Ce (atom 57 and its equivalents): n₀ = 1.1319, χ₀ = -0.0271 eV⁻¹, χ = -0.0247 eV⁻¹, U = 3.599 eV
Ce (atom 58 and its equivalents): n₀ = 1.1289, χ₀ = -0.0273 eV⁻¹, χ = -0.0249 eV⁻¹, U = 3.576 eV
Ce (atom 59 and its equivalents): n₀ = 1.1313, χ₀ = -0.0275 eV⁻¹, χ = -0.0250 eV⁻¹, U = 3.574 eV

Our DFT code, linear response in r²SCAN+U, polymorph S8, in the lowest state of the search below, with U in = Ce 3.57 eV, cell repeated 1×1×1
Crystal: 60 atoms, lattice volume = 1296.466 Å³
Ce (atom 52 and its equivalents): n₀ = 1.1359, χ₀ = -0.0287 eV⁻¹, χ = -0.0260 eV⁻¹, U = 3.682 eV
Ce (atom 53 and its equivalents): n₀ = 1.1349, χ₀ = -0.0299 eV⁻¹, χ = -0.0269 eV⁻¹, U = 3.670 eV
Ce (atom 54 and its equivalents): n₀ = 1.1306, χ₀ = -0.0286 eV⁻¹, χ = -0.0259 eV⁻¹, U = 3.601 eV
Ce (atom 55 and its equivalents): n₀ = 1.1357, χ₀ = -0.0295 eV⁻¹, χ = -0.0266 eV⁻¹, U = 3.701 eV
Ce (atom 56 and its equivalents): n₀ = 1.1367, χ₀ = -0.0300 eV⁻¹, χ = -0.0270 eV⁻¹, U = 3.686 eV
Ce (atom 57 and its equivalents): n₀ = 1.1376, χ₀ = -0.0290 eV⁻¹, χ = -0.0262 eV⁻¹, U = 3.706 eV
Ce (atom 58 and its equivalents): n₀ = 1.1343, χ₀ = -0.0292 eV⁻¹, χ = -0.0264 eV⁻¹, U = 3.679 eV
Ce (atom 59 and its equivalents): n₀ = 1.1368, χ₀ = -0.0295 eV⁻¹, χ = -0.0266 eV⁻¹, U = 3.695 eV

U by element, polymorph S8. The U used comes from the state before the last search, as the mean over that element's sites, and the last column is how far it moves when recalculated in that search's lowest state
element  U used (eV)  from             change (eV)
Ce       3.57         linear response  0.11

Occupation-matrix control in r²SCAN+U, polymorph S8, Ce with 1 electrons: 12 of 12 starts converged (its two orbital bases give 11 distinct high-spin fillings), and the lowest 10 are listed.
  
start                above lowest (eV an ion)  gap (eV)  moments (μB)
↑ xyz, ↓ none        0.0000                    1.46      Ce |m| 0.93 to 0.95
↑ x(x2-3y2), ↓ none  0.0004                    1.46      Ce |m| 0.93 to 0.95
↑ x(y2-z2), ↓ none   0.0006                    1.46      Ce |m| 0.93 to 0.95
↑ xz2, ↓ none        0.0006                    1.46      Ce |m| 0.93 to 0.95
↑ none, ↓ none       0.0006                    1.46      Ce |m| 0.93 to 0.95
↑ yz2, ↓ none        0.0010                    1.46      Ce |m| 0.93 to 0.95
↑ y(z2-x2), ↓ none   0.0013                    1.46      Ce |m| 0.93 to 0.95
↑ y(3x2-y2), ↓ none  0.0017                    1.46      Ce |m| 0.93 to 0.95
↑ z3, ↓ none         0.0020                    1.46      Ce |m| 0.93 to 0.95
↑ z(x2-y2), ↓ none   0.0111                    1.46      Ce |m| 0.93 to 0.95

The routes to the ground state at that U, polymorph S8. Each is named for its start, which the run is free to leave. The fillings tried have the nominal charge's count of electrons, or one within an electron of it. Where none of them beat the state that the search began with, an element's lowest filling is that state's
route                          E (eV)         gap (eV)  moments (μB)
lowest of all                  -224052.0431   1.46      Ce +0.95,+0.94,+0.95,+0.93,+0.94,+0.95,+0.94,+0.94
each element's lowest filling  -224052.04309  1.46      Ce +0.95,+0.94,+0.95,+0.93,+0.94,+0.95,+0.94,+0.94
Our code's search              -224051.99521  1.461     Ce +0.95,-0.94,+0.95,-0.93,+0.94,-0.95,+0.94,-0.94
U-ramping                      not converged            none

Unlike fillings after relaxation of the cell and atoms in r²SCAN+U+D4, polymorph S8. The spin orders are calculated on filling 1
state      atoms  volume (Å³ an atom)  space group  E (eV)         gap (eV)  moments (μB)
filling 1  60     21.885               P1           -224057.45683  1.486     Ce +0.95,+0.94,+0.95,+0.93,+0.94,+0.95,+0.94,+0.94
filling 2  60     21.878               P1           -224057.37689  1.482     Ce +0.95,+0.94,+0.95,+0.93,+0.94,+0.95,+0.94,+0.94

The same in HSE06+D4, polymorph S8
state      E (eV)         gap (eV)  moments (μB)
filling 1  -223693.92671  1.955     Ce +0.95,+0.94,+0.95,+0.93,+0.94,+0.95,-0.94,+0.94
filling 2  -223693.8499   1.951     Ce +0.95,+0.94,+0.95,+0.93,+0.94,+0.95,+0.94,+0.94

The primitive cell to which the supercells and wavevectors below refer, and its spins, polymorph S8
a =   7.3154   0.0088   0.0015  (Å; length 7.315)
b =  -0.0877  13.3347   0.0335  (Å; length 13.335)
c =  -0.1165  -6.0916  13.4455  (Å; length 14.762)
element  fractional position   moment (μB)
Ce       0.4614 0.5645 0.9013  +0.95
Ce       0.9614 0.5482 0.7721  +0.94
Ce       0.9661 0.5065 0.5055  +0.95
Ce       0.4621 0.5027 0.1268  +0.94
Ce       0.4633 0.4934 0.3724  +0.94
Ce       0.9627 0.4711 0.2381  +0.95
Ce       0.9616 0.5371 0.0153  +0.94
Ce       0.4654 0.5267 0.6329  +0.94

Collinear spin orders in r²SCAN+U, polymorph S8: the lowest 14 of 33, each against parallel spins in its own supercell (rows of the matrix on the primitive cell)
supercell    spins             above parallel (meV a primitive cell)  gap (eV)
100/020/001  ududududuudduudd  -1.330                                 1.36
110/020/001  dduudduuuudduudd  -1.246                                 1.35
101/010/002  dudududuudududud  -1.219                                 1.35
200/010/001  dduudduuuudduudd  -1.090                                 1.35
101/010/002  uduuududduddduuu  -1.026                                 1.35
100/011/002  ddududduuududuuu  -1.006                                 1.36
100/011/002  duddduduuduuddud  -1.002                                 1.36
100/010/001  uduudddd          -0.987                                 1.35
100/011/002  dduududuuuddudud  -0.950                                 1.36
100/010/001  uududuud          -0.906                                 1.35
100/010/001  uddduudd          -0.828                                 1.35
100/011/002  uddduudddduddduu  -0.782                                 1.36
100/020/001  uududuudddududdu  -0.781                                 1.36
100/011/002  dddduudduududduu  -0.761                                 1.36

The order that is called the lowest from here on, polymorph S8
ududududuudduudd in 100/020/001

Heisenberg fit, E = −Σ J s·s′ over pairs of unit spins within 12.0 Å, polymorph S8: 33 orders, rms energy 0.726 meV, rms miss of an order that is left out 0.255 meV
pair   distance (Å)  pairs a cell  J (meV)         error (meV)
Ce–Ce  3.65–3.78     8             -0.074          0.008
Ce–Ce  4.05–4.19     16            0.006           0.005
Ce–Ce  6.60–6.76     16            not determined
Ce–Ce  7.32–7.47     15            not determined
Ce–Ce  7.52–7.52     1             not determined
Ce–Ce  8.15–8.29     16            not determined
Ce–Ce  9.85–10.02    15            not determined
Ce–Ce  10.07–10.07   1             not determined
Ce–Ce  10.31–10.51   15            not determined
Ce–Ce  10.55–10.55   1             not determined
Ce–Ce  11.02–11.19   24            not determined
Ce–Ce  11.37–11.55   4             not determined
Ce–Ce  11.59–11.65   2             not determined
Ce–Ce  11.95–11.95   1             not determined




Classical Monte Carlo on the fitted couplings, without anisotropy, polymorph S8. Those that aren't determined keep the damped fit's own values. The order parameter m is the root of the spins' share in their strongest wavevector, and the other columns are the largest cell's. χ is from the net moment's mean square with nothing subtracted, so in a cell with a net moment it grows with the cell
T (K)   m, 384 spins  m, 1024 spins  m, 3456 spins  C (k_B a spin)  χ (μB/T a spin)  net moment / saturation  wavevector
0.0137  0.531         0.639          0.517          1.01            0.113            0.001                    0.5 0.167 0
0.0182  0.541         0.554          0.502          0.97            0.125            0.002                    0.5 0.333 0
0.0241  0.506         0.521          0.433          1.15            0.123            0.002                    0.5 0.333 0
0.032   0.416         0.499          0.376          1.01            0.131            0.002                    0.5 0.333 0
0.0425  0.430         0.402          0.341          0.95            0.121            0.002                    0.5 0.167 0
0.0564  0.388         0.371          0.267          0.92            0.109            0.003                    0.5 0.333 0
0.0748  0.366         0.320          0.232          1.14            0.127            0.003                    0.5 0.333 0

Peaks in that Monte Carlo, polymorph S8
spins  peak of m's variance (K)  maximum of smoothed C (K)  its height (k_B a spin)
384    0.02                      0.0259                     1.04
1024   0.02                      0.032                      1.14
3456   0.03                      0.152                      1.10
peak of m's variance for 8 sets of couplings drawn from the fit's errors, each cooled through half as many temperatures, 384 spins (K): 0.04, 0.02, 0.02, 0.04, 0.03, 0.02, 0.01, 0.02
their standard deviation (K): 0.01
m at the lowest temperature (0.0137 K), from the smallest cell to the largest: 0.531, 0.639, 0.517
the largest cell's strongest wavevector at the 12 temperatures below the peak: 0.5 0.333 0 at 10; 0.5 0.167 0 at 2
its highest m there: 0.560, too low to establish an order with one wavevector

The lowest order after its own relaxation in r²SCAN+U+D4, polymorph S8. A supercell has its own k-mesh, so this energy doesn't compare with the primitive cell's
state         atoms  volume (Å³ an atom)  space group  E (eV)         gap (eV)  moments (μB)
lowest order  120    21.885               P1           -448114.91603  1.487     Ce |m| 0.93 to 0.95


Our DFT code, the lowest of the runs with spin–orbit coupling, polymorph S8. Fully relativistic potentials give this energy a zero of its own.
  R²SCAN+U gives a shell that isn't half full too little orbital moment, in an f shell by several times, so its orbital and total
  moments here are unreliable
Magnetization: |M| = 7.9234 μB,  M = (+0.0003, -5.6017, -5.6037) μB
E sigma→0 (E₀):  -447449.855821 eV
Magnetization: |M| = 7.9234 μB,  M = (+0.0004, -5.6017, -5.6037) μB
E sigma→0 (E₀):  -447449.855824 eV
--- Hubbard shell moments (per corrected site; Tr N in electrons; μ in μ_B) ---
  shell 0 (Ce): Tr N=1.1340  μ_S=(+0.0000, -0.7002, -0.7004)  μ_L=(-0.0026, +0.1259, +0.1373)  μ=(-0.0025, -0.5744, -0.5631)
  shell 1 (Ce): Tr N=1.1321  μ_S=(-0.0000, -0.6996, -0.6998)  μ_L=(+0.0030, +0.1334, +0.1381)  μ=(+0.0030, -0.5662, -0.5616)
  shell 2 (Ce): Tr N=1.1282  μ_S=(+0.0001, +0.6994, +0.6997)  μ_L=(-0.0034, -0.1278, -0.1386)  μ=(-0.0033, +0.5717, +0.5611)
  shell 3 (Ce): Tr N=1.1328  μ_S=(+0.0000, -0.6999, -0.7002)  μ_L=(-0.0040, +0.1284, +0.1385)  μ=(-0.0040, -0.5715, -0.5617)
  shell 4 (Ce): Tr N=1.1336  μ_S=(-0.0000, +0.7005, +0.7006)  μ_L=(+0.0001, -0.1334, -0.1419)  μ=(+0.0001, +0.5671, +0.5586)
  (the other shells' lines are left out)



Our DFT code, high-frequency dielectric tensor by linear response in HSE06, polymorph S8, and the hybrid's share of exact exchange
  5.858   -0.082    0.156
 -0.082    4.396   -0.963
  0.156   -0.963    5.641
3 / trace = 3 / 15.895 = 0.189
Our DFT code warned that the k-mesh looks too coarse for this response.

On the structure relaxed in r2SCAN+EpsX+D4, polymorph S8 (120 atoms, P1, 21.66 Å³ an atom). The gaps are between the points of a coarse k-mesh, and so are upper limits
method and order                E (eV)         gap (eV)  net moment (μB)  moments (μB)
r2SCAN+EpsX+D4, lowest order    -448076.40194  2.489     0.0              Ce |m| 0.94 to 0.95
r2SCAN+EpsX+D4, parallel spins  -448076.3999   2.489     14.0             Ce |m| 0.94 to 0.95
HSE06+D4, lowest order          -447388.00454  2.011     0.0              Ce |m| 0.93 to 0.95
runs in which some moments turned over or changed size, to under a third, and which so ended in another state than they started in: the first row; the second row

The lowest order's own cell after that relaxation, and its moments over 0.3 μB, polymorph S8
a =  -7.2811  -0.0117  -0.0034  (Å; length 7.281)
b =   0.1150   6.0851 -13.3908  (Å; length 14.709)
c =   0.2787 -20.5446 -13.4526  (Å; length 24.559)
element  fractional position   moment (μB)
Ce       0.5391 0.8808 0.2185  +0.95
Ce       0.0392 0.0018 0.2260  -0.94
Ce       0.0343 0.2479 0.2465  +0.95
Ce       0.5383 0.6246 0.2485  -0.94
Ce       0.5370 0.3744 0.2530  +0.94
Ce       0.0377 0.4976 0.2641  -0.95
Ce       0.0389 0.7533 0.2315  +0.94
Ce       0.5351 0.1303 0.2375  -0.94
Ce       0.5391 0.3808 0.7185  +0.95
Ce       0.0392 0.5018 0.7259  +0.94
Ce       0.0343 0.7479 0.7465  -0.95
Ce       0.5384 0.1246 0.7485  -0.94
Ce       0.5370 0.8744 0.7530  +0.94
Ce       0.0377 0.9976 0.7641  +0.95
Ce       0.0389 0.2533 0.7315  -0.94
Ce       0.5351 0.6303 0.7375  -0.94

Starting structure, polymorph S9, from a relaxation in r²SCAN+rVV10 that didn't meet its tolerances
atoms  volume (Å³ an atom)
60     21.973

Our DFT code, linear response in r²SCAN+U, polymorph S9, in a first state, with U in = Ce 4.0 eV, cell repeated 1×1×1
Crystal: 60 atoms, lattice volume = 1318.406 Å³
Ce (atom 52 and its equivalents): n₀ = 1.1261, χ₀ = -0.0260 eV⁻¹, χ = -0.0238 eV⁻¹, U = 3.558 eV
Ce (atom 53 and its equivalents): n₀ = 1.1285, χ₀ = -0.0277 eV⁻¹, χ = -0.0252 eV⁻¹, U = 3.570 eV
Ce (atom 54 and its equivalents): n₀ = 1.1276, χ₀ = -0.0269 eV⁻¹, χ = -0.0246 eV⁻¹, U = 3.580 eV
Ce (atom 55 and its equivalents): n₀ = 1.1279, χ₀ = -0.0274 eV⁻¹, χ = -0.0250 eV⁻¹, U = 3.594 eV
Ce (atom 56 and its equivalents): n₀ = 1.1294, χ₀ = -0.0277 eV⁻¹, χ = -0.0252 eV⁻¹, U = 3.577 eV
Ce (atom 57 and its equivalents): n₀ = 1.1300, χ₀ = -0.0270 eV⁻¹, χ = -0.0246 eV⁻¹, U = 3.606 eV
Ce (atom 58 and its equivalents): n₀ = 1.1281, χ₀ = -0.0275 eV⁻¹, χ = -0.0250 eV⁻¹, U = 3.608 eV
Ce (atom 59 and its equivalents): n₀ = 1.1283, χ₀ = -0.0271 eV⁻¹, χ = -0.0247 eV⁻¹, U = 3.590 eV

Our DFT code, linear response in r²SCAN+U, polymorph S9, in the lowest state of the search below, with U in = Ce 3.59 eV, cell repeated 1×1×1
Crystal: 60 atoms, lattice volume = 1318.406 Å³
Ce (atom 52 and its equivalents): n₀ = 1.1344, χ₀ = -0.0285 eV⁻¹, χ = -0.0258 eV⁻¹, U = 3.706 eV
Ce (atom 53 and its equivalents): n₀ = 1.1337, χ₀ = -0.0295 eV⁻¹, χ = -0.0266 eV⁻¹, U = 3.663 eV
Ce (atom 54 and its equivalents): n₀ = 1.1326, χ₀ = -0.0286 eV⁻¹, χ = -0.0259 eV⁻¹, U = 3.670 eV
Ce (atom 55 and its equivalents): n₀ = 1.1336, χ₀ = -0.0293 eV⁻¹, χ = -0.0265 eV⁻¹, U = 3.690 eV
Ce (atom 56 and its equivalents): n₀ = 1.1341, χ₀ = -0.0295 eV⁻¹, χ = -0.0266 eV⁻¹, U = 3.665 eV
Ce (atom 57 and its equivalents): n₀ = 1.1351, χ₀ = -0.0288 eV⁻¹, χ = -0.0260 eV⁻¹, U = 3.702 eV
Ce (atom 58 and its equivalents): n₀ = 1.1332, χ₀ = -0.0293 eV⁻¹, χ = -0.0264 eV⁻¹, U = 3.704 eV
Ce (atom 59 and its equivalents): n₀ = 1.1334, χ₀ = -0.0288 eV⁻¹, χ = -0.0260 eV⁻¹, U = 3.682 eV

U by element, polymorph S9. The U used comes from the state before the last search, as the mean over that element's sites, and the last column is how far it moves when recalculated in that search's lowest state
element  U used (eV)  from             change (eV)
Ce       3.59         linear response  0.1

Occupation-matrix control in r²SCAN+U, polymorph S9, Ce with 1 electrons: 11 of 11 starts converged (its two orbital bases give 11 distinct high-spin fillings), and the lowest 10 are listed.
  
start                above lowest (eV an ion)  gap (eV)  moments (μB)
↑ xyz, ↓ none        0.0000                    1.65      Ce |m| 0.93 to 0.95
↑ yz2, ↓ none        0.0003                    1.65      Ce |m| 0.93 to 0.95
↑ xz2, ↓ none        0.0012                    1.65      Ce |m| 0.93 to 0.95
↑ x(x2-3y2), ↓ none  0.0014                    1.65      Ce |m| 0.93 to 0.95
↑ y(3x2-y2), ↓ none  0.0015                    1.65      Ce |m| 0.93 to 0.95
↑ x(y2-z2), ↓ none   0.0016                    1.65      Ce |m| 0.93 to 0.95
↑ none, ↓ none       0.0061                    1.65      Ce |m| 0.93 to 0.95
↑ z(x2-y2), ↓ none   0.0096                    1.65      Ce |m| 0.93 to 0.95
↑ x3, ↓ none         0.0108                    1.65      Ce |m| 0.93 to 0.95
↑ y3, ↓ none         0.0111                    1.65      Ce |m| 0.93 to 0.95

The routes to the ground state at that U, polymorph S9. Each is named for its start, which the run is free to leave. The fillings tried have the nominal charge's count of electrons, or one within an electron of it. Where none of them beat the state that the search began with, an element's lowest filling is that state's
route                          E (eV)         gap (eV)  moments (μB)
lowest of all                  -224051.98956  1.648     Ce +0.95,-0.94,+0.94,-0.93,+0.94,-0.95,+0.93,-0.94
each element's lowest filling  -224051.9885   1.647     Ce +0.95,+0.94,+0.94,+0.93,+0.94,+0.95,+0.93,+0.94
Our code's search              -224051.98956  1.648     Ce +0.95,-0.94,+0.94,-0.93,+0.94,-0.95,+0.93,-0.94
U-ramping                      not converged            none

Unlike fillings after relaxation of the cell and atoms in r²SCAN+U+D4, polymorph S9. The spin orders are calculated on filling 1
state      atoms  volume (Å³ an atom)  space group  E (eV)         gap (eV)  moments (μB)
filling 1  60     22.121               P1           -224057.2978   1.677     Ce +0.95,+0.94,+0.94,+0.94,+0.94,+0.95,+0.94,+0.94
filling 2  60     22.121               P1           -224057.25005  1.677     Ce +0.95,+0.94,+0.94,+0.94,+0.94,+0.95,+0.93,+0.94

The same in HSE06+D4, polymorph S9
state      E (eV)         gap (eV)  moments (μB)
filling 1  -223693.81705  2.164     Ce +0.95,+0.94,+0.94,+0.93,+0.94,+0.95,+0.93,+0.94
filling 2  -223693.80546  2.164     Ce +0.95,+0.94,+0.94,+0.93,+0.94,+0.95,+0.93,+0.94

The primitive cell to which the supercells and wavevectors below refer, and its spins, polymorph S9
a =   7.3535  -0.0026  -0.0037  (Å; length 7.353)
b =  -0.1094  13.2045   0.0137  (Å; length 13.205)
c =  -0.0382  -5.8563  13.6630  (Å; length 14.865)
element  fractional position   moment (μB)
Ce       0.9292 0.9571 0.6731  +0.95
Ce       0.4276 0.9796 0.8057  +0.94
Ce       0.4306 0.0094 0.0642  +0.94
Ce       0.9226 0.0203 0.4455  +0.94
Ce       0.9264 0.0234 0.1971  +0.94
Ce       0.4270 0.0493 0.3314  +0.95
Ce       0.4261 0.9847 0.5575  +0.94
Ce       0.9304 0.9922 0.9385  +0.94

Collinear spin orders in r²SCAN+U, polymorph S9, with the occupation matrices held (which in tests changed such energies by up to about a third): the lowest 14 of 33, each against parallel spins in its own supercell (rows of the matrix on the primitive cell)
supercell    spins             above parallel (meV a primitive cell)  gap (eV)
110/020/001  uddududdduududuu  -0.982                                 1.60
100/010/001  uudduudd          -0.976                                 1.57
100/020/001  duududduudduduud  -0.923                                 1.57
100/010/001  udududud          -0.921                                 1.57
200/010/001  dduudduuuudduudd  -0.904                                 1.60
100/011/002  ddudududuudududd  -0.837                                 1.58
100/010/001  uduudddd          -0.774                                 1.57
100/010/001  uududuud          -0.755                                 1.57
100/011/002  dduuduuuuuududdd  -0.731                                 1.58
100/010/001  udududdu          -0.656                                 1.57
100/010/001  uduududd          -0.653                                 1.57
100/010/001  udduduud          -0.646                                 1.57
100/010/001  uuuudddd          -0.641                                 1.57
100/011/002  udduuuuddududddu  -0.621                                 1.58

The order that is called the lowest from here on, polymorph S9
uudduudd in 100/010/001
It lies 0.006 meV a primitive cell above uddududdduududuu in 110/020/001, and is taken because a near-tie goes to the earlier supercell in a fixed list, and to parallel spins.







The lowest order after its own relaxation in r²SCAN+U+D4, polymorph S9
state         atoms  volume (Å³ an atom)  space group  E (eV)         gap (eV)  moments (μB)
lowest order  60     22.121               P1           -224057.29879  1.678     Ce +0.95,+0.94,-0.94,-0.94,+0.94,+0.95,-0.94,-0.94



Our DFT code, the lowest of the runs with spin–orbit coupling, polymorph S9. Fully relativistic potentials give this energy a zero of its own.
  R²SCAN+U gives a shell that isn't half full too little orbital moment, in an f shell by several times, so its orbital and total
  moments here are unreliable
Magnetization: |M| = 5.9422 μB,  M = (-0.0002, +4.2010, +4.2025) μB
E sigma→0 (E₀):  -223724.817605 eV
--- Hubbard shell moments (per corrected site; Tr N in electrons; μ in μ_B) ---
  shell 0 (Ce): Tr N=1.1323  μ_S=(+0.0001, +0.7006, +0.7007)  μ_L=(-0.0028, -0.1256, -0.1388)  μ=(-0.0027, +0.5749, +0.5619)
  shell 1 (Ce): Tr N=1.1313  μ_S=(+0.0000, +0.7008, +0.7010)  μ_L=(+0.0014, -0.1313, -0.1440)  μ=(+0.0014, +0.5695, +0.5570)
  shell 2 (Ce): Tr N=1.1298  μ_S=(-0.0000, +0.6998, +0.7001)  μ_L=(+0.0056, -0.1260, -0.1391)  μ=(+0.0056, +0.5739, +0.5609)
  shell 3 (Ce): Tr N=1.1306  μ_S=(-0.0000, +0.6999, +0.7002)  μ_L=(+0.0035, -0.1285, -0.1388)  μ=(+0.0035, +0.5714, +0.5614)
  shell 4 (Ce): Tr N=1.1315  μ_S=(+0.0001, -0.7006, -0.7008)  μ_L=(+0.0005, +0.1313, +0.1441)  μ=(+0.0006, -0.5693, -0.5568)
  (the other shells' lines are left out)

Our DFT code, high-frequency dielectric tensor by linear response in HSE06, polymorph S9, and the hybrid's share of exact exchange
  5.521   -0.073    0.030
 -0.073    4.134   -0.823
  0.030   -0.823    5.460
3 / trace = 3 / 15.115 = 0.198
Our DFT code warned that the k-mesh looks too coarse for this response.

On the structure relaxed in r2SCAN+EpsX+D4, polymorph S9 (60 atoms, P1, 21.878 Å³ an atom). The gaps are between the points of a coarse k-mesh, and so are upper limits
method and order                E (eV)         gap (eV)  net moment (μB)  moments (μB)
r2SCAN+EpsX+D4, lowest order    -224037.06779  2.767     0.0              Ce +0.95,+0.94,-0.94,-0.94,+0.94,+0.95,-0.94,-0.94
r2SCAN+EpsX+D4, parallel spins  -224037.06678  2.767     8.0              Ce +0.95,+0.94,+0.94,+0.94,+0.94,+0.95,+0.94,+0.94
HSE06+D4, lowest order          -223693.89428  2.201     0.0              Ce +0.95,+0.93,-0.94,-0.93,+0.93,+0.94,-0.93,-0.94

The lowest order's own cell after that relaxation, and its moments over 0.3 μB, polymorph S9
a =   7.3135  -0.0032  -0.0045  (Å; length 7.314)
b =  -0.1099  13.1552   0.0223  (Å; length 13.156)
c =  -0.0391  -5.8256  13.6342  (Å; length 14.827)
element  fractional position   moment (μB)
Ce       0.9297 0.9578 0.6735  +0.95
Ce       0.4284 0.9807 0.8062  +0.94
Ce       0.4314 0.0100 0.0644  -0.94
Ce       0.9231 0.0203 0.4454  -0.94
Ce       0.9271 0.0223 0.1967  +0.94
Ce       0.4277 0.0484 0.3310  +0.95
Ce       0.4264 0.9847 0.5577  -0.94
Ce       0.9313 0.9923 0.9387  -0.94
